# Phonons of GaBO3 in DFT: Mg3Ga2B4O12

Calculated with VASP (r²SCAN+rVV10) and phonopy.

## The displacements

| Run | Atom | Displacement (Å) | Energy above the undisplaced cell (meV) | Restoring force over displacement (eV/Å²) | Electronic steps |
| --- | --- | --- | --- | --- | --- |
| 1 | Ga 1 | 0.0000 0.0098 −0.0175 | 3.22 | 16.432 | 26 |
| 2 | B 17 | 0.0000 0.0098 −0.0175 | 4.67 | 24.088 | 26 |
| 3 | O 33 | 0.0100 0.0173 0.0000 | 5.19 | 22.466 | 23 |
| 4 | O 33 | 0.0000 0.0098 −0.0175 | 3.92 | 18.444 | 25 |
| 5 | O 33 | −0.0100 −0.0173 0.0000 | 4.22 | 22.654 | 27 |
| 6 | O 33 | 0.0000 −0.0098 0.0175 | 1.34 | 19.049 | 30 |
| 7 | Ga 1 | 0.0000 −0.0098 0.0175 | 3.27 | 16.420 | 28 |
| 8 | B 17 | 0.0000 −0.0098 0.0175 | 4.81 | 24.093 | 38 |

## The run that the report quotes

```
DAV:  17    -0.759947181229E+03   -0.38172E-03   -0.11250E-04   936   0.123E-01    0.345E-01
DAV:  18    -0.759947138665E+03    0.42564E-04   -0.46742E-05   832   0.328E-02    0.376E-01
DAV:  19    -0.759947580372E+03   -0.44171E-03   -0.19474E-04  1000   0.240E-01    0.263E-01
DAV:  20    -0.759948073248E+03   -0.49288E-03   -0.40791E-04  1104   0.326E-01    0.179E-01
DAV:  21    -0.759948101313E+03   -0.28066E-04   -0.15208E-04   880   0.419E-02    0.181E-01
DAV:  22    -0.759948136916E+03   -0.35602E-04   -0.10011E-05   640   0.360E-02    0.169E-01
DAV:  23    -0.759948138581E+03   -0.16656E-05   -0.45365E-06   624   0.754E-03
   1 F= -.75994814E+03 E0= -.75994814E+03  d E =-.752121E-14
```

```
  FREE ENERGIE OF THE ION-ELECTRON SYSTEM (eV)
  ---------------------------------------------------
  free  energy   TOTEN  =      -759.94813858 eV

  energy  without entropy=     -759.94813858  energy(sigma->0) =     -759.94813858
 POSITION                                       TOTAL-FORCE (eV/Angst)
 -----------------------------------------------------------------------------------
      0.00000      2.63900     -1.17913        -0.037364      0.263331     -0.019387
     -2.28544      6.59751     -1.17913         0.019511     -0.004883      0.000468
      2.28544      6.59751     -1.17913        -0.007004     -0.020341      0.000877
      0.00000     10.55601     -1.17913        -0.014161      0.003515     -0.000019
     -2.28544      9.23651     -5.89565         0.000540      0.002625      0.000604
      0.00000      5.27801     -5.89565         0.001651     -0.000927      0.002336
      0.00000     13.19502     -5.89565        -0.000103     -0.001600      0.000245
      2.28544      9.23651     -5.89565        -0.001021      0.000010     -0.001283
     -2.28544     11.87551     -3.53739        -0.009071     -0.008412      0.002284
      0.00000      7.91701     -3.53739        -0.001761      0.000910     -0.000106
      0.00000     15.83402     -3.53739        -0.002786     -0.002118     -0.007529
      2.28544     11.87551     -3.53739         0.005024     -0.002667      0.000389
      0.00000     10.55601     -8.25390         0.002373     -0.004369     -0.002945
     -2.28544     14.51452     -8.25390         0.001552      0.017956     -0.000297
      2.28544     14.51452     -8.25390        -0.011175      0.001196     -0.001526
      0.00000     18.47302     -8.25390        -0.000670     -0.005025      0.001093
     -3.87328      9.38237     -1.17913        -0.018874     -0.527725      0.073552
     -1.59784      5.40654     -1.17913         0.005039     -0.020718      0.001635
     -1.59784     13.32355     -1.17913         0.021482     -0.020054     -0.001920
      0.68760      9.36505     -1.17913         0.021263     -0.033798     -0.000362
     -1.59784      8.04555     -5.89565         0.016668     -0.031824     -0.000143
     -3.88328     12.00405     -5.89565         0.016146     -0.027606     -0.002931
      0.68760     12.00405     -5.89565         0.016365     -0.028294      0.000207
     -1.59784     15.96256     -5.89565         0.018088     -0.029576      0.001698
      0.91024      6.59751     -1.17913        -0.025975      0.013191      0.003295
     -1.37521     10.55601     -1.17913        -0.000037      0.005613      0.002021
      3.19568     10.55601     -1.17913        -0.046567     -0.026536      0.000279
      0.91024     14.51452     -1.17913        -0.047224      0.031365      0.005500
     -1.37521     13.19502     -5.89565        -0.034473      0.000762     -0.001474
      0.91024      9.23651     -5.89565        -0.034003      0.000176      0.001071
      0.91024     17.15352     -5.89565        -0.034684     -0.001354     -0.000392
      3.19568     13.19502     -5.89565        -0.034455      0.001483     -0.000957
      0.68760      3.82997     -1.17913         0.001588      0.160533     -0.005707
     -1.59784      7.78847     -1.17913         0.003915      0.029322     -0.001543
      2.97305      7.78847     -1.17913         0.050476      0.055797      0.003631
      0.68760     11.74698     -1.17913         0.023362      0.037034     -0.000327
     -1.59784     10.42747     -5.89565         0.017543      0.028289     -0.000703
      0.68760      6.46897     -5.89565         0.015897      0.028906     -0.001285
      0.68760     14.38598     -5.89565         0.017678      0.030194      0.001027
      2.97305     10.42747     -5.89565         0.018132      0.028492      0.000832
     -3.19568      7.91701     -3.53739         0.030737      0.003856      0.010417
     -0.91024      3.95850     -3.53739         0.028375     -0.001414     -0.004240
     -0.91024     11.87551     -3.53739         0.039817      0.002427     -0.000296
      1.37521      7.91701     -3.53739         0.036923      0.000653      0.001556
     -0.91024      6.59751     -8.25390         0.047176     -0.006071     -0.014468
     -3.19568     10.55601     -8.25390         0.033311      0.002233     -0.000592
      1.37521     10.55601     -8.25390         0.035216      0.003201      0.003383
     -0.91024     14.51452     -8.25390         0.033651     -0.003374      0.000620
     -2.97305     10.68455     -3.53739        -0.011805     -0.019388     -0.018529
     -0.68760      6.72605     -3.53739        -0.018391     -0.027904     -0.001071
     -0.68760     14.64306     -3.53739        -0.014602     -0.027518      0.002828
      1.59784     10.68455     -3.53739        -0.017805     -0.030358     -0.000817
     -0.68760      9.36505     -8.25390        -0.019221     -0.029607      0.003311
     -2.97305     13.32355     -8.25390        -0.028830     -0.028359     -0.015920
      1.59784     13.32355     -8.25390        -0.013781     -0.027101     -0.000753
     -0.68760     17.28206     -8.25390        -0.015298     -0.027046      0.001105
      1.59784      5.14947     -3.53739        -0.013923      0.035930     -0.005157
     -0.68760      9.10797     -3.53739        -0.016402      0.027371     -0.000559
      3.88328      9.10797     -3.53739        -0.012869      0.023048      0.013598
      1.59784     13.06648     -3.53739        -0.019740      0.033426      0.001590
     -0.68760     11.74698     -8.25390        -0.018610      0.032001     -0.000184
      1.59784      7.78847     -8.25390        -0.012494      0.025420      0.018317
      1.59784     15.70548     -8.25390        -0.014901      0.025737      0.002187
      3.88328     11.74698     -8.25390        -0.015372      0.032958     -0.002760
      0.00000      2.63900     -4.71652         0.006203      0.005622      0.004903
     -2.28544      6.59751     -4.71652         0.002707     -0.002815     -0.001121
      2.28544      6.59751     -4.71652        -0.002529     -0.003536      0.001005
      0.00000     10.55601     -4.71652        -0.001588      0.000653      0.001415
     -2.28544      3.95851      0.00000         0.004736     -0.003110     -0.002795
      0.00000      0.00000      0.00000         0.022398      0.041812     -0.023677
      0.00000      7.91701      0.00000         0.001123      0.001024     -0.000792
      2.28544      3.95851      0.00000        -0.018098     -0.011421     -0.016498
      0.00000      5.27801     -2.35826         0.011479     -0.020278      0.013483
     -2.28544      9.23651     -2.35826         0.029212      0.029957     -0.018579
      2.28544      9.23651     -2.35826        -0.007449      0.011659     -0.002259
      0.00000     13.19502     -2.35826        -0.006439     -0.011538     -0.005654
     -2.28544     11.87551     -7.07477         0.002098     -0.004781      0.005255
      0.00000      7.91701     -7.07477         0.006170      0.005768     -0.001022
      0.00000     15.83402     -7.07477        -0.001193      0.000890     -0.000747
      2.28544     11.87551     -7.07477        -0.002877     -0.002900      0.001308
 -----------------------------------------------------------------------------------
    total drift:                                0.000857      0.000976     -0.000420
```

## Frequencies at the wave vectors that the supercell holds, in THz

(0.000, 0.000, 0.500): 4.39 4.39 4.39 4.39 7.03 7.03 8.96 8.96 8.96 8.96 11.10 11.10 11.64 11.64 11.64 11.64 14.79 14.79 20.64 20.64 20.64 20.64 23.65 23.65 28.35 28.35 37.03 37.03 37.03 37.03

(0.000, 0.500, 0.500): 4.53 4.74 5.43 5.74 6.85 7.42 8.58 8.59 9.67 10.07 10.52 10.56 12.07 12.93 13.16 13.40 13.64 13.88 19.10 19.34 20.56 21.03 21.67 22.11 28.39 28.39 37.16 38.10 38.79 40.41

(0.000, 0.500, 0.000): 5.37 5.37 5.61 5.61 6.96 6.96 7.76 7.76 10.17 10.17 10.79 10.79 11.99 11.99 12.55 12.55 14.10 14.10 19.26 19.26 20.85 20.85 21.93 21.93 28.37 28.37 37.69 37.69 40.07 40.07

Further known sources of error: the mesh of k-points or wave vectors.
